# Optical properties: Li20Zr2Ti, polymorph S6

Li20Zr2Ti is treated as an alloy, with no charges.

Optical properties of Li20Zr2Ti in polymorph S6
Structure: S6 (P1), 23 atoms
Method: independent electrons in r²SCAN+rVV10, with an assumed damping of 0.1 eV
Left out: excitons, local fields (not in the ±; a field response has them), transitions that need a phonon, spin–orbit coupling in the spectrum, bands over 21 eV up, off-diagonal parts between bands


VASP, squared plasma energy along x, y, z (eV²; no gap; filling smeared by 0.2 eV; no spin)
11×11×2: 40.027, 40.114, 1.654
12×12×2: 29.438, 29.340, 1.981
13×13×2: 40.270, 40.224, 1.815
mean: 36.578, 36.559, 1.817
used in its place: principal plasma energies from a separate interpolation of the bands in BoltzTraP2 (their errors aren't in the ± below), along their own axes: 2.154 eV along (0.00, 0.00, 1.00), 5.668 eV along (-0.02, 1.00, 0.00) and 5.675 eV along (1.00, 0.02, 0.00)
no free electrons' plasma edge (ε₁ is already positive at 0.1 eV) along: z

Highest prominent peak of the loss function below 21 eV
9.0 eV: 2.40

Colour of reflected daylight (CIELAB)
L* 91, a* 0, b* 5

Values (of the mean spectrum of three close k-meshes; ± is their scatter, and at least the last digit; the count along a₃ wasn't varied)
Plasma energy of the free electrons, as a root mean square (eV): 4.80
Least principal plasma energy (eV): 2.15
Greatest principal plasma energy (eV): 5.68
Plasma edge along x, where ε₁ first rises through zero (eV): 8.91 ± 0.11
Plasma edge along y, where ε₁ first rises through zero (eV): 8.93 ± 0.09
Reflectance at 193 nm (%): 36.1 ± 0.7
Reflectance at 450 nm (%): 72.1 ± 0.8
Reflectance at 589 nm (%): 81.0 ± 0.3
Reflectance at 1550 nm (%): 89.9 ± 0.4

Wall time and hardware
Rough PBE steps, only to start the orbitals (for the spectrum; the 2 starts that it took to settle the electrons), in VASP at 600 eV, 23 atoms of S6 (P1), 74 k-points, 70 bands: 1739 s on 16 CPU cores (AMD EPYC)
r²SCAN+rVV10, self-consistent (for the spectrum; the 2 passes that it took to settle the electrons), in VASP at 600 eV, 23 atoms of S6 (P1), 74 k-points, 70 bands: 7346 s on 16 CPU cores (AMD EPYC)
r²SCAN+rVV10, dielectric function at the held density (for the spectrum), in VASP at 600 eV, 23 atoms of S6 (P1), 122 k-points, 208 bands: 1877 s on 16 CPU cores (AMD EPYC)
r²SCAN+rVV10, dielectric function at the held density (for the spectrum), in VASP at 600 eV, 23 atoms of S6 (P1), 148 k-points, 208 bands: 2319 s on 16 CPU cores (AMD EPYC)
r²SCAN+rVV10, dielectric function at the held density (for the spectrum), in VASP at 600 eV, 23 atoms of S6 (P1), 170 k-points, 208 bands: 2563 s on 16 CPU cores (AMD EPYC)
